# Self-consistent phonons for F1-1: TbNd2Zr3

Its self-consistent runs, the preliminary ones and those for corrections included. Energies and band edges depend on the cutoff and k-points, and different programs and functionals share no zero
| Program | Functional | Cutoff (eV) | Cell | Å³/atom | k-points | Energy (eV) | Pressure (GPa) | Largest force (eV/Å) |
| --- | --- | --- | --- | --- | --- | --- | --- | --- |
| Our DFT code | pbesol (4f in the core) | 500 | Nd8Tb4Zr12 | 28.760 | 8 | −133839.86222 | −2.297 | 0.1516 |
| Our DFT code | pbesol (4f in the core) | 500 | Nd8Tb4Zr12 | 27.586 | 21 | −133840.11949 | 0.001 | 0.0046 |
| Our DFT code | pbesol (4f in the core) | 500 | Nd8Tb4Zr12 | 27.586 | 42 | −133840.12082 | −0.002 | 0.0147 |
| Our DFT code | pbesol (4f in the core) | 500 | Nd8Tb4Zr12 | 27.586 | 16 | −133840.11477 | 0.039 | 0.0355 |
| Our DFT code | pbesol (4f in the core) | 500 | Nd16Tb8Zr24 | 28.034 | 8 | −267673.55724 | −1.317 | 1.9753 |
| Our DFT code | pbesol (4f in the core) | 500 | Nd16Tb8Zr24 | 28.034 | 8 | −267675.36599 | −0.351 | 1.9498 |
| Our DFT code | pbesol (4f in the core) | 500 | Nd16Tb8Zr24 | 28.034 | 8 | −267674.60790 | −0.856 | 2.1683 |
| Our DFT code | pbesol (4f in the core) | 500 | Nd16Tb8Zr24 | 28.034 | 8 | −267675.18110 | −0.423 | 2.9373 |
| Our DFT code | pbesol (4f in the core) | 500 | Nd16Tb8Zr24 | 28.034 | 8 | −267674.12897 | −0.410 | 2.3859 |
| Our DFT code | pbesol (4f in the core) | 500 | Nd16Tb8Zr24 | 28.034 | 8 | −267674.81489 | 0.033 | 1.8925 |
| Our DFT code | pbesol (4f in the core) | 500 | Nd16Tb8Zr24 | 28.034 | 8 | −267673.92088 | −0.536 | 2.5088 |
| Our DFT code | pbesol (4f in the core) | 500 | Nd16Tb8Zr24 | 28.034 | 8 | −267675.28955 | −0.353 | 2.0853 |
| Our DFT code | pbesol (4f in the core) | 500 | Nd16Tb8Zr24 | 28.034 | 8 | −267675.40872 | −0.602 | 1.6459 |
| Our DFT code | pbesol (4f in the core) | 500 | Nd16Tb8Zr24 | 28.034 | 8 | −267675.94972 | −0.338 | 1.6154 |
| Our DFT code | pbesol (4f in the core) | 500 | Nd16Tb8Zr24 | 28.034 | 8 | −267675.39388 | −1.350 | 1.7189 |
| Our DFT code | pbesol (4f in the core) | 500 | Nd16Tb8Zr24 | 28.034 | 8 | −267673.55768 | −0.019 | 2.6365 |
| Our DFT code | pbesol (4f in the core) | 500 | Nd16Tb8Zr24 | 28.034 | 8 | −267674.30816 | −0.248 | 2.4181 |
| Our DFT code | pbesol (4f in the core) | 500 | Nd16Tb8Zr24 | 28.034 | 8 | −267674.38414 | −0.596 | 2.0009 |
